# A search for hops corrected by DFT for S3: RbMgAuBr4

Its self-consistent runs
| Program | Functional | Cutoff (eV) | Cell | Å³/atom | k-points | Energy (eV) | Pressure (GPa) | Largest force (eV/Å) |
| --- | --- | --- | --- | --- | --- | --- | --- | --- |
| VASP | r2scan+rvv10 (charge -2) | 600 | Rb8Mg7Au8Br32 | 30.416 | 1 | −1035.01496 | 1.661 | 0.7699 |
| VASP | r2scan+rvv10 (charge -2) | 600 | Rb8Mg7Au8Br32 | 30.416 | 1 | −1035.23880 | 1.525 | 0.3501 |
| VASP | r2scan+rvv10 (charge -2) | 600 | Rb8Mg7Au8Br32 | 30.416 | 1 | −1035.39567 | 1.297 | 0.1482 |
| VASP | r2scan+rvv10 (charge -2) | 600 | Rb8Mg7Au8Br32 | 30.416 | 1 | −1035.02004 | 1.603 | 0.6774 |
| VASP | r2scan+rvv10 (charge -2) | 600 | Rb8Mg7Au8Br32 | 30.416 | 1 | −1035.22882 | 1.442 | 0.2998 |
| VASP | r2scan+rvv10 (charge -2) | 600 | Rb8Mg7Au8Br32 | 30.416 | 1 | −1035.33575 | 1.228 | 0.1300 |
| VASP | r2scan+rvv10 (charge -2) | 600 | Rb8Mg7Au8Br32 | 30.416 | 1 | −1034.76680 | 1.727 | 0.9080 |
| VASP | r2scan+rvv10 (charge -2) | 600 | Rb8Mg7Au8Br32 | 30.416 | 1 | −1035.01252 | 1.519 | 0.2771 |
| VASP | r2scan+rvv10 (charge -2) | 600 | Rb8Mg7Au8Br32 | 30.416 | 1 | −1035.06933 | 1.383 | 0.1660 |
| VASP | r2scan+rvv10 (charge -2) | 600 | Rb8Mg7Au8Br32 | 30.416 | 1 | −1035.20984 | 1.585 | 0.2165 |
| VASP | r2scan+rvv10 (charge -2) | 600 | Rb8Mg7Au8Br32 | 30.416 | 1 | −1035.31582 | 1.355 | 0.0513 |
| VASP | r2scan+rvv10 (charge -2) | 600 | Rb8Mg7Au8Br32 | 30.416 | 1 | −1034.70572 | 1.656 | 0.2760 |
| VASP | r2scan+rvv10 (charge -2) | 600 | Rb8Mg7Au8Br32 | 30.416 | 1 | −1034.83003 | 1.402 | 0.1062 |
| VASP | r2scan+rvv10 (charge -2) | 600 | Rb8Mg7Au8Br32 | 30.416 | 1 | −1034.74989 | 1.623 | 0.3816 |
| VASP | r2scan+rvv10 (charge -2) | 600 | Rb8Mg7Au8Br32 | 30.416 | 1 | −1034.93658 | 1.508 | 0.2006 |
| VASP | r2scan+rvv10 (charge -2) | 600 | Rb8Mg7Au8Br32 | 30.416 | 1 | −1035.02135 | 1.359 | 0.1827 |
| VASP | r2scan+rvv10 (charge -2) | 600 | Rb8Mg7Au8Br32 | 30.416 | 1 | −1035.02805 | 1.385 | 0.1722 |
| VASP | r2scan+rvv10 (charge -2) | 600 | Rb8Mg7Au8Br32 | 30.416 | 1 | −1034.35805 | 1.806 | 0.2537 |
| VASP | r2scan+rvv10 (charge -2) | 600 | Rb8Mg7Au8Br32 | 30.416 | 1 | −1034.47739 | 1.574 | 0.0749 |
| VASP | r2scan+rvv10 (charge -2) | 600 | Rb8Mg7Au8Br32 | 30.416 | 1 | −1034.46544 | 1.790 | 0.7563 |
| VASP | r2scan+rvv10 (charge -2) | 600 | Rb8Mg7Au8Br32 | 30.416 | 1 | −1034.68015 | 1.653 | 0.3495 |
| VASP | r2scan+rvv10 (charge -2) | 600 | Rb8Mg7Au8Br32 | 30.416 | 1 | −1034.83649 | 1.425 | 0.1312 |
| VASP | r2scan+rvv10 (charge -2) | 600 | Rb8Mg7Au8Br32 | 30.416 | 1 | −1034.85340 | 1.401 | 0.1913 |
| VASP | r2scan+rvv10 (charge -2) | 600 | Rb8Mg7Au8Br32 | 30.416 | 1 | −1034.30554 | 1.894 | 0.9726 |
| VASP | r2scan+rvv10 (charge -2) | 600 | Rb8Mg7Au8Br32 | 30.416 | 1 | −1034.57473 | 1.688 | 0.4263 |
| VASP | r2scan+rvv10 (charge -2) | 600 | Rb8Mg7Au8Br32 | 30.416 | 1 | −1034.69237 | 1.468 | 0.2998 |
| VASP | r2scan+rvv10 (charge -2) | 600 | Rb8Mg7Au8Br32 | 30.416 | 1 | −1034.70703 | 1.486 | 0.3095 |
